# Thermal conductivity of the lattice: Sr4Cu8Si5Se3O24, polymorph F2

The nominal charges in Sr4Cu8Si5Se3O24 are Sr +2, Cu +1, Si +4, Se +4 and O -2.

Thermal conductivity of the lattice of polymorph F2, from three-phonon and isotope scattering in the learned potential (phono3py, relaxation times, with the terms between branches)
Polymorph F2's values are those of ordering F2-1 (P1, 44 atoms) alone. It stands for 100% of the weight at 300 K, which is its own and that of any other orderings that weren't calculated and are assigned to it. It is periodic, so disorder among the sites isn't included.
| T (K) | Mean over directions (W/(m K)) | Share from coherence between branches |
| --- | --- | --- |
| 100 | 1.18 | 12% |
| 200 | 0.789 | 36% |
| 300 | 0.722 | 52% |
| 600 | 0.709 | 74% |
| 900 | 0.726 | 83% |

At 300 K, in W/(m K)
| Mean | Error bar | Along a | Along b | Along c | Mean with 30 nm grains |
| --- | --- | --- | --- | --- | --- |
| 0.72 | ±0.18 | 0.557 | 0.890 | 0.637 | 0.636 |

Sources of the error bar of F2, added in quadrature
| Source | Arithmetic | Change (W/(m K)) |
| --- | --- | --- |
| Mesh, carried on to an endless one | (0.722 − 0.680)/(∛(90/48) − 1) | 0.180 |
| Range of the constants | 0.668 − 0.680 | −0.012 |

Diffusivity κ/C and effusivity √(κC) of F2, from the mean conductivity and the harmonic heat capacity
| T (K) | κ (W/(m K)) | C (MJ/(m³ K)) | Diffusivity (mm²/s) | Effusivity (W √s/(m² K)) |
| --- | --- | --- | --- | --- |
| 100 | 1.18 | 1.10 | 1.07 | 1140 |
| 300 | 0.722 | 2.11 | 0.342 | 1230 |
| 600 | 0.709 | 2.60 | 0.273 | 1360 |

The modes of F2 at 300 K, with medians weighted by the heat carried as particles
| Median frequency (THz) | Speed (km/s) | Lifetime (ps) | Mean free path (nm) |
| --- | --- | --- | --- |
| 1.0 | 1.48 | 5.1 | 7.5 |

Anharmonicity of F2
| T (K) | Width ÷ frequency, capped at 100%, mean by heat capacity | Heat capacity in overdamped modes | Anharmonic share of the rms force |
| --- | --- | --- | --- |
| 100 | 1.0% | 0.0% | 18% |
| 300 | 3.0% | 0.0% | 26% |
| 600 | 5.5% | 0.0% | 35% |

Limits and warnings
The bar is the mean's alone, and covers the mesh and the range of the third-order constants, but those constants weren't tested against DFT for F2. It doesn't cover the harmonic supercell's size, four-phonon scattering, the shift of frequencies with temperature or defects, which may matter more.
For these phonons DFT's structure of F2 was relaxed afresh in the learned potential, which changed it by 3.7% in volume and up to 0.48 Å in an atom's place. The phonons are those of the result, which can differ from the search's structure too.
For Se in F2 44% of the rms force isn't harmonic at 600 K, so that element's motion is rough from there.
No separate long-range electric term is added to the phonons, so the splitting of longitudinal from transverse optical modes is missing at Γ and rough near it.
The values are for a perfect crystal, and assume that the phase survives at each temperature.

Wall time and hardware
The test of anharmonicity, the third-order constants and phono3py's three runs, in the learned potential, for F2 (44 atoms in the cell): 929 s on one H100 and 20 CPU cores, both shared with up to five other calculations.


The Lorentzian lines in the terms between branches overstate the pairs of modes far apart in frequency. A rough test that took the
  modes as damped oscillators puts that at up to 3% of the mean at 300 K. But it grows on heating, so the rise with temperature
  may be false.

The mesh misses the longest sound waves, which its part of the bar doesn't cover. In other structures that left the conductivity
  too low as a rule, most of all when cold.